# X-ray absorption at the K edges: Dy3Au4F13, polymorph S1 (part 1 of 2)

The nominal charges in Dy3Au4F13 are Dy +3, Au +1 and F -1.

At a K edge an X-ray lifts a 1s electron into the empty states that have p character at the same atom. The edge's place follows the atom's charge, and its shape the neighbours' arrangement, so it is a fingerprint of the site that needs no long-range order. An electron-loss spectrum at small angles has the same shape.

The hole pulls those states down, so it is put in. For each absorbing site a supercell is converged in r²SCAN at a cutoff of 450 eV, with the atoms held and one electron taken from that atom's 1s shell. With that density held, many more bands are found on a mesh at least as fine, and VASP sums the dipole transitions into the imaginary permittivity ε₂. It prints that multiplied by the factor CH_AMPLIFICATION, and the cross-section is σ = ωε₂V/c, with V the supercell's volume.

A transition's energy is the cost of making the hole, plus the empty level's own energy, which in a metal is counted from the Fermi level. That holds a constant of the absorber's PAW file, so only differences between crystals have meaning. The absorbing atom can have a fuller PAW file than the others, with its hole or without, so one supercell's energy and count of electrons can differ from one absorbing element to the next. The holes are made on sites that are picked to differ in the ground state's core levels and in neighbours, and each stands for the sites that are most like it in both. Quadrupole transitions, spin–orbit coupling, vibrations, multiplets and the hole's lifetime are left out.

Polymorph S1 has the space group Pm and 40 atoms in its cell. Taken as metals: Au. Within 0.1 Å S1 has the symmetry Ama2, so small splittings between sites which that makes alike may be left over from the relaxation. The 4f shell of Dy is frozen in the core, without spin.

They made up the lowest mixture of competing phases at 0 K in the learned potential of the structure search. DFT may favour another mixture, so a sample that split could hold other phases, with other spectra.

## Dy3Au4F13, polymorph S1

Within 0.02 Å its space group is Pm, and its cell of 40 atoms has these vectors in Å, which fix x, y and z: a₁ = (4.3040, 0.0000, -0.0024); a₂ = (0.0000, 6.6738, 0.0000); a₃ = (-2.1504, 0.0000, 18.6549). Each atom's number in VASP's tables for this cell (a supercell has its own), its site and its fractional coordinates are:

```
  1 F1    0.81703 0.31409 0.85280
  2 F2    0.46146 0.18593 0.14093
  3 F3    0.98508 0.69616 0.19690
  4 F4    0.28444 0.80382 0.79684
  5 F5    0.10966 0.81236 0.96706
  6 F5    0.10966 0.18764 0.96706
  7 F6    0.63956 0.31237 0.02668
  8 F6    0.63956 0.68763 0.02668
  9 F7    0.13663 0.50000 0.07554
 10 F8    0.55771 0.00000 0.91817
 11 F3    0.98508 0.30384 0.19690
 12 F4    0.28444 0.19618 0.79684
 13 F9    0.02228 0.00000 0.60959
 14 F10   0.78302 0.00000 0.74135
 15 F11   0.23288 0.20572 0.32207
 16 F11   0.23288 0.79428 0.32207
 17 F12   0.91771 0.50000 0.72866
 18 F2    0.46146 0.81407 0.14093
 19 F13   0.40647 0.29428 0.67167
 20 F14   0.91228 0.50000 0.38443
 21 F15   0.37685 0.50000 0.90393
 22 F16   0.97002 0.00000 0.08977
 23 F17   0.53937 0.50000 0.25235
 24 F1    0.81703 0.68591 0.85280
 25 F13   0.40647 0.70572 0.67167
 26 F18   0.68667 0.00000 0.26502
 27 Dy1   0.16386 0.00000 0.20815
 28 Dy2   0.45204 0.50000 0.78561
 29 Dy3   0.45925 0.00000 0.03787
 30 Dy4   0.91812 0.50000 0.95587
 31 Dy5   0.02249 0.00000 0.86443
 32 Dy6   0.65525 0.50000 0.12930
 33 Au1   0.40003 0.00000 0.67650
 34 Au2   0.22173 0.50000 0.31723
 35 Au3   0.84790 0.50000 0.61132
 36 Au4   0.27686 0.00000 0.47173
 37 Au5   0.78489 0.25012 0.49694
 38 Au5   0.78489 0.74988 0.49694
 39 Au6   0.73375 0.00000 0.38268
 40 Au7   0.30213 0.50000 0.52236
```

| Site | Atoms in the cell | Neighbours (within 1.2 times either atom's nearest, as they are or scaled by covalent radii, with no atom but hydrogen between; a cation among anions lists only those) |
| --- | --- | --- |
| F1 | 2 | 3 Dy at 2.27–2.30 Å; 7 F at 2.48–2.73 Å |
| F2 | 2 | 3 Dy at 2.27–2.30 Å; 7 F at 2.48–2.73 Å |
| F3 | 2 | 2 Dy at 2.17–2.22 Å; 4 F at 2.50–2.77 Å |
| F4 | 2 | 2 Dy at 2.17–2.22 Å; 4 F at 2.50–2.77 Å |
| F5 | 2 | 3 Dy at 2.24–2.29 Å; 7 F at 2.50–2.75 Å |
| F6 | 2 | 3 Dy at 2.24–2.29 Å; 7 F at 2.50–2.75 Å |
| F7 | 1 | 3 Dy at 2.33–2.41 Å; 8 F at 2.56–2.77 Å |
| F8 | 1 | 3 Dy at 2.33–2.41 Å; 8 F at 2.56–2.77 Å |
| F9 | 1 | 1 Au at 1.94 Å; 3 Au at 2.79–2.92 Å |
| F10 | 1 | 1 Au at 1.93 Å; 1 Dy at 2.42 Å |
| F11 | 2 | 1 Au at 1.97 Å; 1 Dy at 2.53 Å; 1 F at 2.55 Å; 1 Au at 3.11 Å |
| F12 | 1 | 1 Au at 2.19 Å; 2 Dy at 2.38–2.42 Å; 2 F at 2.72 Å |
| F13 | 2 | 1 Au at 1.97 Å; 1 Dy at 2.53 Å; 1 F at 2.55 Å; 1 Au at 3.11 Å |
| F14 | 1 | 1 Au at 1.94 Å; 3 Au at 2.80–2.92 Å |
| F15 | 1 | 3 Dy at 2.28–2.42 Å; 4 F at 2.54–2.72 Å |
| F16 | 1 | 3 Dy at 2.28–2.42 Å; 4 F at 2.54–2.72 Å |
| F17 | 1 | 1 Au at 1.93 Å; 1 Dy at 2.42 Å |
| F18 | 1 | 1 Au at 2.20 Å; 2 Dy at 2.38–2.42 Å; 2 F at 2.72 Å |
| Dy1 | 1 | 9 F at 2.17–2.53 Å |
| Dy2 | 1 | 9 F at 2.17–2.53 Å |
| Dy3 | 1 | 9 F at 2.24–2.42 Å |
| Dy4 | 1 | 9 F at 2.24–2.42 Å |
| Dy5 | 1 | 9 F at 2.22–2.42 Å |
| Dy6 | 1 | 9 F at 2.22–2.42 Å |
| Au1 | 1 | 4 F at 1.93–1.97 Å |
| Au2 | 1 | 4 F at 1.93–1.97 Å |
| Au3 | 1 | 1 F at 2.19 Å |
| Au4 | 1 | 3 F at 2.92–3.11 Å |
| Au5 | 2 | 2 F at 2.79 Å |
| Au6 | 1 | 1 F at 2.20 Å |
| Au7 | 1 | 3 F at 2.92–3.11 Å |

Its holes are made in a supercell of 80 atoms, in which a hole's images lie at least 7.9 Å away. The electron leaves the cell, whose charge a uniform background cancels.

A hole in F3's 1s shell, on a 3×3×1 mesh. The settings with the hole are below, and then the last cycles without it and with it.

```
ENCUT = 450
LREAL = Auto
NBANDS = 336
ISMEAR = 0
SIGMA = 0.03
METAGGA = R2SCAN
ICORELEVEL = 2
CLNT = 1
CLN = 1
CLL = 0
CLZ = 1
NELECT = 648.0

       N       E                     dE             d eps       ncg     rms          rms(c)
DAV:   7    -0.159274092837E+04    0.39515E-03   -0.66244E-03  4035   0.235E-01    0.117E-01
DAV:   8    -0.159274085286E+04    0.75513E-04   -0.78926E-04  3765   0.107E-01
   1 F= -.15927409E+04 E0= -.15927397E+04  d E =-.220950E-02
the core state eigenenergies are
   1-  1s   -665.7594

       N       E                     dE             d eps       ncg     rms          rms(c)
DAV:  16    -0.177253869311E+04   -0.20684E-03   -0.48414E-03  3675   0.162E-01    0.171E-01
DAV:  17    -0.177253864201E+04    0.51102E-04   -0.42186E-04  3270   0.554E-02
   1 F= -.17725386E+04 E0= -.17725371E+04  d E =-.305643E-02
```

The transitions use 960 bands on a 4×4×2 mesh, and are amplified 20000 times. These are VASP's rows round the strongest, with the energy in eV on its own scale and ε₂ along xx, yy and zz, cut of the off-diagonal columns, which aren't used:

```
    673.169803275879      0.379083038055      0.438958881768      0.294950108498
    673.193076016109      0.393015076067      0.421693176777      0.349246361784
    673.216348756339      0.410341518129      0.424443967165      0.404318310136
    673.239621496569      0.474668056812      0.484876446120      0.454466088286
    673.262894236799      0.612686471854      0.639534509118      0.520863224343
    673.286166977029      0.773504734605      0.849734099320      0.590044382248
    673.309439717259      0.862602659407      0.992475252776      0.620759709076
    673.332712457489      0.819682502192      0.969326775011      0.589318158994
    673.355985197719      0.666568186279      0.816795738125      0.510095644093
    673.379257937949      0.491503019428      0.661222646796      0.425622229418
    673.402530678179      0.361317882560      0.569380756345      0.370350500352
    673.425803418409      0.280618888497      0.520381551286      0.355867414920
    673.449076158639      0.231781480682      0.484982391975      0.369188463865
```

In the strongest row the mean of xx, yy and zz is 0.825, so before any further broadening σ = 673.3 eV × (0.825/20000) × 1072 Å³/(ħc = 1973.3 eV Å) = 1.51 Mb, as 1 Å² is 100 Mb. The table's scale differs from the bands' by a constant, and on theirs that row is at 9.93 eV.

With the PAW file's arbitrary constant, the hole changes the energy by (-1772.537) − (-1592.740) = -179.797 eV, and the lowest empty level is at 1.985 eV. So on the scale with that constant, which isn't the photon's energy, the transitions begin at -177.812 eV. This site stands for F3, F4.

A hole in F5's 1s shell, on a 3×3×1 mesh. The hole pulls an empty level down to the valence top or below it, and the gap, which is negative if an empty level of one spin lies under a filled one of the other, goes from 0.06 to 0.04 eV. Electrons flow into that level, and the charge may spread. The settings with the hole are below, and then the last cycles without it and with it.

```
ENCUT = 450
LREAL = Auto
NBANDS = 336
ISMEAR = 0
SIGMA = 0.03
METAGGA = R2SCAN
ICORELEVEL = 2
CLNT = 1
CLN = 1
CLL = 0
CLZ = 1
NELECT = 648.0

       N       E                     dE             d eps       ncg     rms          rms(c)
DAV:   7    -0.159273957445E+04    0.35875E-03   -0.68588E-03  3990   0.228E-01    0.116E-01
DAV:   8    -0.159273950792E+04    0.66526E-04   -0.77444E-04  3810   0.107E-01
   1 F= -.15927395E+04 E0= -.15927384E+04  d E =-.220913E-02
the core state eigenenergies are
   1-  1s   -666.2956

       N       E                     dE             d eps       ncg     rms          rms(c)
DAV:  25    -0.177172622845E+04    0.94747E-04   -0.30631E-04  2775   0.654E-02    0.637E-02
DAV:  26    -0.177172621651E+04    0.11939E-04   -0.18710E-04  1980   0.386E-02
   1 F= -.17717262E+04 E0= -.17717245E+04  d E =-.342930E-02
```

The transitions use 960 bands on a 4×4×2 mesh, and are amplified 20000 times. These are VASP's rows round the strongest, with the energy in eV on its own scale and ε₂ along xx, yy and zz, cut of the off-diagonal columns, which aren't used:

```
    672.120531189714      0.608222029765      0.393925186361      0.810220981007
    672.143985067004      0.679820352039      0.556411461699      0.819769807470
    672.167438944294      0.802562275760      0.746178734891      0.883654147420
    672.190892821584      0.984410066056      0.975229095404      1.035781519219
    672.214346698875      1.180257489750      1.201658798464      1.341614350075
    672.237800576165      1.278934471897      1.300822207297      1.816442988708
    672.261254453455      1.198985660269      1.220701092633      2.290168824137
    672.284708330746      0.961098534642      1.062721597764      2.464547363874
    672.308162208036      0.662299016146      0.950735235808      2.262767205157
    672.331616085326      0.418278734524      0.936124508302      1.924569563796
    672.355069962616      0.289007702645      0.989681497620      1.635703114677
    672.378523839906      0.248372627794      1.029282712135      1.386962402253
    672.401977717197      0.236028492281      0.988776555238      1.138711952213
```

In the strongest row the mean of xx, yy and zz is 1.57, so before any further broadening σ = 672.3 eV × (1.57/20000) × 1072 Å³/(ħc = 1973.3 eV Å) = 2.87 Mb, as 1 Å² is 100 Mb. The table's scale differs from the bands' by a constant, and on theirs that row is at 8.88 eV.

With the PAW file's arbitrary constant, the hole changes the energy by (-1771.725) − (-1592.738) = -178.986 eV, and the lowest empty level is at 2.377 eV. So on the scale with that constant, which isn't the photon's energy, the transitions begin at -176.609 eV. This site stands for F1, F2, F5, F6, F15, F16.

A hole in F7's 1s shell, on a 3×3×1 mesh. The hole pulls an empty level down to the valence top or below it, and the gap, which is negative if an empty level of one spin lies under a filled one of the other, goes from 0.06 to 0.04 eV. Electrons flow into that level, and the charge may spread. The settings with the hole are below, and then the last cycles without it and with it.

```
ENCUT = 450
LREAL = Auto
NBANDS = 336
ISMEAR = 0
SIGMA = 0.03
METAGGA = R2SCAN
ICORELEVEL = 2
CLNT = 1
CLN = 1
CLL = 0
CLZ = 1
NELECT = 648.0

       N       E                     dE             d eps       ncg     rms          rms(c)
DAV:   7    -0.159273945892E+04    0.29658E-03   -0.63336E-03  3150   0.218E-01    0.119E-01
DAV:   8    -0.159273939590E+04    0.63014E-04   -0.73724E-04  3075   0.105E-01
   1 F= -.15927394E+04 E0= -.15927383E+04  d E =-.221989E-02
the core state eigenenergies are
   1-  1s   -665.8976

       N       E                     dE             d eps       ncg     rms          rms(c)
DAV:  22    -0.177222934509E+04    0.53744E-04   -0.12173E-03  2925   0.101E-01    0.757E-02
DAV:  23    -0.177222934127E+04    0.38148E-05   -0.18359E-04  1800   0.374E-02
   1 F= -.17722293E+04 E0= -.17722276E+04  d E =-.341552E-02
```

The transitions use 960 bands on a 4×4×2 mesh, and are amplified 20000 times. These are VASP's rows round the strongest, with the energy in eV on its own scale and ε₂ along xx, yy and zz, cut of the off-diagonal columns, which aren't used:

```
    671.551682576799      0.040707151621      0.004581694598      0.026481640232
    671.575031687609      0.093225609469      0.003003912232      0.086715397292
    671.598380798418      0.284760169811      0.001788675556      0.310443447563
    671.621729909228      0.741018655038      0.002197318657      0.856230489440
    671.645079020037      1.472332676243      0.004933091422      1.717836159167
    671.668428130847      2.219916885555      0.009840696620      2.534223255183
    671.691777241656      2.562185145738      0.015099262688      2.801043423510
    671.715126352466      2.289930798753      0.017487345367      2.365143242414
    671.738475463275      1.647292582543      0.015583323043      1.620638982742
    671.761824574085      1.067057214592      0.012678874879      1.082395633120
    671.785173684894      0.726079715124      0.014234256232      0.844948417695
    671.808522795704      0.544865895994      0.021437575680      0.680763648040
    671.831871906513      0.452010576740      0.028059444511      0.473190706001
```

In the strongest row the mean of xx, yy and zz is 1.79, so before any further broadening σ = 671.7 eV × (1.79/20000) × 1072 Å³/(ħc = 1973.3 eV Å) = 3.27 Mb, as 1 Å² is 100 Mb. The table's scale differs from the bands' by a constant, and on theirs that row is at 8.31 eV.

With the PAW file's arbitrary constant, the hole changes the energy by (-1772.228) − (-1592.738) = -179.489 eV, and the lowest empty level is at 2.332 eV. So on the scale with that constant, which isn't the photon's energy, the transitions begin at -177.157 eV. This site stands for F7, F8.

A hole in F9's 1s shell, on a 3×3×1 mesh. The settings with the hole are below, and then the last cycles without it and with it.

```
ENCUT = 450
LREAL = Auto
NBANDS = 336
ISMEAR = 0
SIGMA = 0.03
METAGGA = R2SCAN
ICORELEVEL = 2
CLNT = 1
CLN = 1
CLL = 0
CLZ = 1
NELECT = 648.0

       N       E                     dE             d eps       ncg     rms          rms(c)
DAV:   7    -0.159275259287E+04    0.29970E-03   -0.57612E-03  3045   0.209E-01    0.116E-01
DAV:   8    -0.159275253014E+04    0.62731E-04   -0.66485E-04  3045   0.100E-01
   1 F= -.15927525E+04 E0= -.15927514E+04  d E =-.221971E-02
the core state eigenenergies are
   1-  1s   -667.9349

       N       E                     dE             d eps       ncg     rms          rms(c)
DAV:  16    -0.177157995606E+04    0.31967E-03   -0.20794E-03  3000   0.155E-01    0.908E-02
DAV:  17    -0.177157993380E+04    0.22264E-04   -0.46058E-04  2730   0.514E-02
   1 F= -.17715799E+04 E0= -.17715795E+04  d E =-.844713E-03
```

The transitions use 960 bands on a 4×4×2 mesh, and are amplified 20000 times. These are VASP's rows round the strongest, with the energy in eV on its own scale and ε₂ along xx, yy and zz, cut of the off-diagonal columns, which aren't used:

```
    664.567054381231      0.083934583284      0.007242508413      0.162960074594
    664.590186407403      0.146073639720      0.006841544204      0.210432844978
    664.613318433576      0.402160532775      0.004563995749      0.390347637069
    664.636450459748      1.187029535744      0.002846184205      0.989631668274
    664.659582485921      2.734930353135      0.002634570609      2.168554183057
    664.682714512093      4.619354914492      0.002885260725      3.554758528102
    664.705846538266      5.608732743216      0.002580852499      4.230653267103
    664.728978564438      4.782918933404      0.001739316454      3.567584775300
    664.752110590611      2.797753481190      0.000871929985      2.077241635941
    664.775242616783      1.102198829716      0.000316740657      0.817863170374
    664.798374642956      0.288962714855      0.000080621116      0.214738355812
    664.821506669128      0.050445999139      0.000015708090      0.037417059375
    664.844638695301      0.009495140611      0.000018190772      0.005532397343
```

In the strongest row the mean of xx, yy and zz is 3.28, so before any further broadening σ = 664.7 eV × (3.28/20000) × 1072 Å³/(ħc = 1973.3 eV Å) = 5.92 Mb, as 1 Å² is 100 Mb. The table's scale differs from the bands' by a constant, and on theirs that row is at 1.32 eV.

With the PAW file's arbitrary constant, the hole changes the energy by (-1771.580) − (-1592.751) = -178.828 eV, and the lowest empty level is at 1.192 eV. So on the scale with that constant, which isn't the photon's energy, the transitions begin at -177.636 eV. This site stands for F9, F14.

A hole in F10's 1s shell, on a 3×3×1 mesh. The settings with the hole are below, and then the last cycles without it and with it.

```
ENCUT = 450
LREAL = Auto
NBANDS = 336
ISMEAR = 0
SIGMA = 0.03
METAGGA = R2SCAN
ICORELEVEL = 2
CLNT = 1
CLN = 1
CLL = 0
CLZ = 1
NELECT = 648.0

       N       E                     dE             d eps       ncg     rms          rms(c)
DAV:   8    -0.159274946831E+04    0.91633E-04   -0.66559E-04  3315   0.114E-01    0.550E-02
DAV:   9    -0.159274943542E+04    0.32883E-04   -0.25272E-04  2295   0.690E-02
   1 F= -.15927494E+04 E0= -.15927483E+04  d E =-.223122E-02
the core state eigenenergies are
   1-  1s   -667.5561

       N       E                     dE             d eps       ncg     rms          rms(c)
DAV:  17    -0.177158328196E+04   -0.61442E-04   -0.91006E-04  2895   0.673E-02    0.362E-01
DAV:  18    -0.177158322900E+04    0.52961E-04   -0.38084E-05  1560   0.239E-02
   1 F= -.17715832E+04 E0= -.17715818E+04  d E =-.285355E-02
```

The transitions use 960 bands on a 4×4×2 mesh, and are amplified 20000 times. These are VASP's rows round the strongest, with the energy in eV on its own scale and ε₂ along xx, yy and zz, cut of the off-diagonal columns, which aren't used:

```
    664.887605153426      0.115367188141      0.000120407728      0.075386352332
    664.910815189406      0.301256284239      0.000050050842      0.204449140824
    664.934025225387      0.757671208190      0.000025419332      0.499023692394
    664.957235261367      1.690071298571      0.000023975042      1.080597528524
    664.980445297347      3.095587977907      0.000025652554      1.946342590760
    665.003655333327      4.365676097772      0.000022155875      2.721973415500
    665.026865369307      4.559819158702      0.000014330098      2.828729518889
    665.050075405287      3.450283460750      0.000007143790      2.131575266469
    665.073285441267      1.874942781425      0.000002975623      1.154411579834
    665.096495477247      0.734805087507      0.000001072088      0.452273318988
    665.119705513227      0.210516925330      0.000000311584      0.130532333235
    665.142915549207      0.044746429231      0.000000066280      0.028294844051
    665.166125585187      0.007100389043      0.000000009723      0.004634977543
```

In the strongest row the mean of xx, yy and zz is 2.46, so before any further broadening σ = 665.0 eV × (2.46/20000) × 1072 Å³/(ħc = 1973.3 eV Å) = 4.45 Mb, as 1 Å² is 100 Mb. The table's scale differs from the bands' by a constant, and on theirs that row is at 1.64 eV.

With the PAW file's arbitrary constant, the hole changes the energy by (-1771.582) − (-1592.748) = -178.833 eV, and the lowest empty level is at 1.556 eV. So on the scale with that constant, which isn't the photon's energy, the transitions begin at -177.277 eV. This site stands for F10, F17.

A hole in F13's 1s shell, on a 3×3×1 mesh. The settings with the hole are below, and then the last cycles without it and with it.

```
ENCUT = 450
LREAL = Auto
NBANDS = 336
ISMEAR = 0
SIGMA = 0.03
METAGGA = R2SCAN
ICORELEVEL = 2
CLNT = 1
CLN = 1
CLL = 0
CLZ = 1
NELECT = 648.0

       N       E                     dE             d eps       ncg     rms          rms(c)
DAV:   7    -0.159274288972E+04    0.32584E-03   -0.65426E-03  4080   0.225E-01    0.117E-01
DAV:   8    -0.159274282143E+04    0.68287E-04   -0.74006E-04  3840   0.106E-01
   1 F= -.15927428E+04 E0= -.15927417E+04  d E =-.221048E-02
the core state eigenenergies are
   1-  1s   -668.1758

       N       E                     dE             d eps       ncg     rms          rms(c)
DAV:  19    -0.177119400163E+04    0.17720E-03   -0.83400E-04  3885   0.107E-01    0.879E-02
DAV:  20    -0.177119395583E+04    0.45796E-04   -0.46698E-04  3420   0.732E-02
   1 F= -.17711940E+04 E0= -.17711925E+04  d E =-.292184E-02
```

The transitions use 960 bands on a 4×4×2 mesh, and are amplified 20000 times. These are VASP's rows round the strongest, with the energy in eV on its own scale and ε₂ along xx, yy and zz, cut of the off-diagonal columns, which aren't used:

```
    664.695189313965      0.001162419990      0.317970331833      0.011324747878
    664.718405003509      0.002276020043      0.442241373518      0.007978181002
    664.741620693053      0.006447025825      0.991180531384      0.005022124384
    664.764836382597      0.012731773728      2.286417104956      0.006116629339
    664.788052072140      0.017048854640      4.287701131330      0.012683700517
    664.811267761684      0.016124921314      6.415253934353      0.023463223177
    664.834483451228      0.011810337520      7.528042231560      0.032197155105
    664.857699140771      0.007719569285      6.752260628908      0.031699857698
    664.880914830315      0.004886575708      4.658631844545      0.022907167666
    664.904130519859      0.002773354872      2.569846765264      0.012807005379
    664.927346209402      0.001238063981      1.153174154536      0.005729295023
    664.950561898946      0.000398759763      0.402879629528      0.001994431774
    664.973777588490      0.000089638107      0.102149331032      0.000508147278
```

In the strongest row the mean of xx, yy and zz is 2.52, so before any further broadening σ = 664.8 eV × (2.52/20000) × 1072 Å³/(ħc = 1973.3 eV Å) = 4.56 Mb, as 1 Å² is 100 Mb. The table's scale differs from the bands' by a constant, and on theirs that row is at 1.45 eV.

With the PAW file's arbitrary constant, the hole changes the energy by (-1771.192) − (-1592.742) = -178.451 eV, and the lowest empty level is at 1.302 eV. So on the scale with that constant, which isn't the photon's energy, the transitions begin at -177.148 eV. This site stands for F11, F13.

A hole in F18's 1s shell, on a 3×3×1 mesh. The settings with the hole are below, and then the last cycles without it and with it.

```
ENCUT = 450
LREAL = Auto
NBANDS = 336
ISMEAR = 0
SIGMA = 0.03
METAGGA = R2SCAN
ICORELEVEL = 2
CLNT = 1
CLN = 1
CLL = 0
CLZ = 1
NELECT = 648.0

       N       E                     dE             d eps       ncg     rms          rms(c)
DAV:   7    -0.159273832961E+04    0.33863E-03   -0.58922E-03  3075   0.218E-01    0.116E-01
DAV:   8    -0.159273825949E+04    0.70124E-04   -0.73245E-04  3015   0.102E-01
   1 F= -.15927383E+04 E0= -.15927372E+04  d E =-.221450E-02
the core state eigenenergies are
   1-  1s   -666.9118

       N       E                     dE             d eps       ncg     rms          rms(c)
DAV:  16    -0.177200636623E+04   -0.24426E-03   -0.59097E-03  2955   0.211E-01    0.129E-01
DAV:  17    -0.177200640422E+04   -0.37995E-04   -0.71934E-04  2805   0.651E-02
   1 F= -.17720064E+04 E0= -.17720053E+04  d E =-.229127E-02
```

The transitions use 960 bands on a 4×4×2 mesh, and are amplified 20000 times. These are VASP's rows round the strongest, with the energy in eV on its own scale and ε₂ along xx, yy and zz, cut of the off-diagonal columns, which aren't used:

```
    672.375970719866      1.751575813768      0.023495958535      0.118871684412
    672.399206778082      1.908659192344      0.021009422926      0.159163800914
    672.422442836298      2.200317248549      0.021617703079      0.174396406233
    672.445678894514      2.487858399116      0.032420397739      0.175483546222
    672.468914952730      2.653344209491      0.060852418116      0.212763770360
    672.492151010946      2.824412362294      0.103878720368      0.319743334556
    672.515387069162      2.924188411913      0.137197161805      0.456825445914
    672.538623127378      2.621131596401      0.137724502444      0.552389252865
    672.561859185594      1.982520677397      0.114425604850      0.583968842575
    672.585095243810      1.391426479163      0.090614591408      0.565040508405
    672.608331302026      0.989426450667      0.071592456036      0.511431395098
    672.631567360242      0.700894818284      0.051760296688      0.457391999227
    672.654803418458      0.494743018046      0.033265373690      0.452861702411
```

In the strongest row the mean of xx, yy and zz is 1.17, so before any further broadening σ = 672.5 eV × (1.17/20000) × 1072 Å³/(ħc = 1973.3 eV Å) = 2.14 Mb, as 1 Å² is 100 Mb. The table's scale differs from the bands' by a constant, and on theirs that row is at 9.13 eV.

With the PAW file's arbitrary constant, the hole changes the energy by (-1772.005) − (-1592.737) = -179.268 eV, and the lowest empty level is at 1.590 eV. So on the scale with that constant, which isn't the photon's energy, the transitions begin at -177.678 eV. This site stands for F12, F18.
